# A search for the first reaction for F1-1: K16CaPb11Br32O4

Its self-consistent runs, the preliminary ones and those for corrections included. Energies and band edges depend on the program, functional, cutoff and k-points. VASP's pressures are less well converged than its energies
| Program | Functional | Cutoff (eV) | Cell | Å³/atom | k-points | Energy (eV) | Pressure (GPa) | Largest force (eV/Å) |
| --- | --- | --- | --- | --- | --- | --- | --- | --- |
| VASP | r2scan+rvv10 (spin) | 500 | K1Br1 | 36.099 | 8 | −25.18646 |  | 0.0000 |
| VASP | r2scan+rvv10 | 600 | K1Br1 | 34.927 | 8 | −25.19224 | 0.014 | 0.0000 |
| VASP | r2scan+rvv10 | 600 | K1Br1 | 34.927 | 20 | −25.19265 | 0.019 | 0.0000 |
| VASP | r2scan+rvv10 (spin) | 500 | K4Pb8Br20 | 32.580 | 5 | −780.31902 |  | 0.0460 |
| VASP | r2scan+rvv10 | 600 | K4Pb8Br20 | 31.246 | 3 | −780.49925 | −0.001 | 0.0150 |
| VASP | r2scan+rvv10 | 600 | K4Pb8Br20 | 31.246 | 10 | −780.49848 | 0.005 | 0.0187 |
| VASP | r2scan+rvv10 (spin) | 500 | Pb12Br8O8 | 26.248 | 6 | −852.57243 |  | 0.0310 |
| VASP | r2scan+rvv10 | 600 | Pb12Br8O8 | 25.278 | 3 | −852.62087 | 0.001 | 0.0035 |
| VASP | r2scan+rvv10 | 600 | Pb12Br8O8 | 25.279 | 12 | −852.67798 | −0.047 | 0.0152 |
| VASP | r2scan+rvv10 (spin) | 500 | Br2Ca1O2Pb2 | 25.223 | 13 | −173.07830 |  | 0.0782 |
| VASP | r2scan+rvv10 | 600 | Br2Ca1O2Pb2 | 23.853 | 9 | −173.12660 | 0.025 | 0.0097 |
| VASP | r2scan+rvv10 | 600 | Br2Ca1O2Pb2 | 23.853 | 40 | −173.12955 | 0.001 | 0.0109 |
| VASP | r2scan+rvv10 | 600 | C1O2 | 650.000 | 1 | −25.19194 | −0.000 | 0.0065 |
| VASP | r2scan+rvv10 | 600 | C1O2 | 650.000 | 1 | −25.19194 | −0.000 | 0.0066 |
| VASP | r2scan+rvv10 (spin) | 500 | C4O8 | 17.268 | 4 | −101.83379 |  | 0.3835 |
| VASP | r2scan+rvv10 | 600 | C4O8 | 13.412 | 4 | −102.13508 | −0.073 | 0.0234 |
| VASP | r2scan+rvv10 | 600 | C4O8 | 13.446 | 4 | −102.13466 | −0.009 | 0.0006 |
| VASP | r2scan+rvv10 | 600 | C4O8 | 13.446 | 15 | −102.13500 | −0.185 | 0.0004 |
| VASP | r2scan+rvv10 (spin) | 500 | C4O8 | 14.733 | 6 | −102.00402 |  | 0.3249 |
| VASP | r2scan+rvv10 | 600 | C4O8 | 13.441 | 4 | −102.13432 | −0.039 | 0.0099 |
| VASP | r2scan+rvv10 | 600 | C4O8 | 13.441 | 15 | −102.13514 | −0.208 | 0.0097 |
| VASP | r2scan+rvv10 (spin) | 500 | C2O4 | 14.759 | 18 | −50.96311 |  | 0.3321 |
| VASP | r2scan+rvv10 | 600 | C2O4 | 13.429 | 15 | −51.01568 | −0.078 | 0.0307 |
| VASP | r2scan+rvv10 | 600 | C2O4 | 13.429 | 60 | −51.01582 | −0.232 | 0.0301 |
| VASP | r2scan+rvv10 (spin) | 500 | Ca4C4O12 | 11.249 | 10 | −204.96299 |  | 0.1856 |
| VASP | r2scan+rvv10 | 600 | Ca4C4O12 | 11.009 | 8 | −205.05601 | −0.009 | 0.0039 |
| VASP | r2scan+rvv10 | 600 | Ca4C4O12 | 11.009 | 24 | −205.05611 | −0.126 | 0.0038 |
| VASP | r2scan+rvv10 (spin) | 500 | Pb8C4Br8O12 | 20.101 | 4 | −701.45403 |  | 0.1144 |
| VASP | r2scan+rvv10 | 600 | Pb8C4Br8O12 | 19.609 | 4 | −701.60037 | 0.011 | 0.0116 |
| VASP | r2scan+rvv10 | 600 | Pb8C4Br8O12 | 19.609 | 9 | −701.60989 | −0.054 | 0.0129 |
